# Phonons of Dy2NF3 in DFT: Dy5Al2N3F12

Calculated with VASP (r²SCAN+rVV10) and phonopy.

## The displacements

| Run | Atom | Displacement (Å) | Energy above the undisplaced cell (meV) | Restoring force over displacement (eV/Å²) | Electronic steps |
| --- | --- | --- | --- | --- | --- |
| 1 | N 1 | −0.0082 −0.0142 −0.0114 | 3.61 | 17.934 | 9 |
| 2 | N 1 | −0.0082 0.0142 −0.0114 | 2.82 | 14.488 | 9 |
| 3 | N 1 | 0.0067 0.0000 −0.0189 | 3.14 | 15.775 | 9 |
| 4 | F 17 | −0.0082 −0.0142 −0.0114 | 0.83 | 4.446 | 9 |
| 5 | F 17 | −0.0082 0.0142 −0.0114 | 1.07 | 6.242 | 9 |
| 6 | F 17 | 0.0067 0.0000 −0.0189 | 1.04 | 5.333 | 9 |
| 7 | F 21 | −0.0082 −0.0142 −0.0114 | 0.93 | 4.866 | 9 |
| 8 | F 21 | −0.0082 0.0142 −0.0114 | 1.20 | 6.616 | 9 |
| 9 | F 21 | 0.0067 0.0000 −0.0189 | 1.25 | 6.706 | 9 |
| 10 | F 29 | −0.0082 −0.0142 −0.0114 | 1.14 | 5.637 | 9 |
| 11 | F 29 | −0.0082 0.0142 −0.0114 | 1.46 | 7.836 | 9 |
| 12 | F 29 | 0.0067 0.0000 −0.0189 | 1.25 | 6.449 | 9 |
| 13 | Dy 65 | −0.0082 −0.0142 −0.0114 | 2.73 | 13.625 | 8 |
| 14 | Dy 65 | −0.0082 0.0142 −0.0114 | 2.84 | 15.536 | 8 |
| 15 | Dy 65 | 0.0067 0.0000 −0.0189 | 2.39 | 12.433 | 9 |
| 16 | Dy 81 | −0.0082 −0.0142 −0.0114 | 3.25 | 15.435 | 9 |
| 17 | Dy 81 | −0.0082 0.0142 −0.0114 | 2.64 | 13.799 | 8 |
| 18 | Dy 81 | 0.0067 0.0000 −0.0189 | 3.28 | 16.313 | 8 |
| 19 | N 1 | 0.0082 0.0142 0.0114 | 3.42 | 17.763 | 8 |
| 20 | N 1 | 0.0082 −0.0142 0.0114 | 2.88 | 14.499 | 9 |
| 21 | N 1 | −0.0067 0.0000 0.0189 | 3.18 | 16.340 | 9 |
| 22 | F 17 | 0.0082 0.0142 0.0114 | 0.85 | 4.484 | 9 |
| 23 | F 17 | 0.0082 −0.0142 0.0114 | 1.31 | 6.224 | 9 |
| 24 | F 17 | −0.0067 0.0000 0.0189 | 1.03 | 5.593 | 9 |
| 25 | F 21 | 0.0082 0.0142 0.0114 | 0.91 | 4.912 | 9 |
| 26 | F 21 | 0.0082 −0.0142 0.0114 | 1.35 | 6.660 | 9 |
| 27 | F 21 | −0.0067 0.0000 0.0189 | 1.25 | 6.378 | 9 |
| 28 | F 29 | 0.0082 0.0142 0.0114 | 1.02 | 5.685 | 9 |
| 29 | F 29 | 0.0082 −0.0142 0.0114 | 1.57 | 7.837 | 9 |
| 30 | F 29 | −0.0067 0.0000 0.0189 | 1.22 | 6.499 | 9 |
| 31 | Dy 65 | 0.0082 0.0142 0.0114 | 2.62 | 13.655 | 9 |
| 32 | Dy 65 | 0.0082 −0.0142 0.0114 | 3.23 | 15.325 | 9 |
| 33 | Dy 65 | −0.0067 0.0000 0.0189 | 2.48 | 12.443 | 9 |
| 34 | Dy 81 | 0.0082 0.0142 0.0114 | 2.86 | 15.645 | 8 |
| 35 | Dy 81 | 0.0082 −0.0142 0.0114 | 2.76 | 13.760 | 8 |
| 36 | Dy 81 | −0.0067 0.0000 0.0189 | 3.22 | 16.742 | 9 |

## The run that the report quotes

```
DAV:   3    -0.164892362148E+04   -0.11586E-01   -0.77752E-01  1288   0.255E+00    0.225E+00
DAV:   4    -0.164889005299E+04    0.33568E-01   -0.17959E-01  1248   0.134E+00    0.997E-01
DAV:   5    -0.164888993724E+04    0.11575E-03   -0.13877E-02  1280   0.363E-01    0.277E-01
DAV:   6    -0.164888990579E+04    0.31446E-04   -0.53856E-04  1280   0.849E-02    0.610E-02
DAV:   7    -0.164888992579E+04   -0.20000E-04   -0.10055E-04  1296   0.265E-02    0.204E-02
DAV:   8    -0.164888992319E+04    0.25980E-05   -0.33214E-05  1080   0.179E-02    0.903E-03
DAV:   9    -0.164888992104E+04    0.21557E-05   -0.52070E-06   768   0.759E-03
   1 F= -.16488899E+04 E0= -.16488899E+04  d E =-.150155E-18
```

```
  FREE ENERGIE OF THE ION-ELECTRON SYSTEM (eV)
  ---------------------------------------------------
  free  energy   TOTEN  =     -1648.88992104 eV

  energy  without entropy=    -1648.88992104  energy(sigma->0) =    -1648.88992104
 POSITION                                       TOTAL-FORCE (eV/Angst)
 -----------------------------------------------------------------------------------
     -1.66867     -2.82589     -2.31560         0.002722      0.013571      0.011222
      0.53052     -2.82589     -8.54820         0.003037      0.003405     -0.000796
     -3.97331     -2.82589    -14.78695         0.004755      0.004344     -0.002341
     -6.17250     -2.82589     -8.55435        -0.001433      0.001888      0.009476
     -0.56908     -1.05134     -5.43190         0.003976     -0.001011     -0.003566
      1.63011     -1.05134    -11.66451        -0.005184     -0.008285      0.007517
     -2.87371     -1.05134    -17.90325        -0.012052      0.013775     -0.010813
     -5.07290     -1.05134    -11.67065         0.012514     -0.010364      0.000688
     -4.04019      1.05134    -19.51080        -0.012001      0.005987      0.104842
     -6.23939      1.05134    -13.27819         0.013096      0.001331     -0.019204
     -1.73556      1.05134     -7.03945         0.001863      0.003692     -0.001449
      0.46363      1.05134    -13.27205        -0.008075      0.005377     -0.003909
     -2.94060      2.82589    -22.62710        -0.027217     -0.027321      0.050802
     -5.13979      2.82589    -16.39450         0.002943     -0.004147     -0.020818
     -0.63596      2.82589    -10.15575         0.003361     -0.002243     -0.000543
      1.56323      2.82589    -16.38835        -0.002653     -0.003795     -0.002207
      0.40837     -2.78533    -17.97719        -0.008873      0.010490     -0.004526
     -1.79082     -2.78533    -11.74459        -0.002086     -0.001234     -0.002311
     -1.79082      4.96914    -11.74459        -0.000101      0.009797     -0.003303
      0.40837      4.96914    -17.97719        -0.006521     -0.000938     -0.001249
      1.44755     -0.84971    -16.36665        -0.001384      0.004870     -0.002564
     -0.75165     -0.84971    -10.13405        -0.000802      0.001643      0.000533
     -5.25547     -0.84971    -16.37280         0.000760      0.002314     -0.007431
     -3.05628     -0.84971    -22.60540        -0.009273      0.004813      0.019534
     -5.01765      2.78533     -6.96551         0.001811     -0.007787      0.005535
     -2.81845      2.78533    -13.19811         0.006298     -0.002581     -0.000851
     -2.81845     -4.96914    -13.19811         0.012922     -0.006766      0.000886
     -5.01765     -4.96914     -6.96551        -0.001329      0.001824     -0.005233
     -0.76820     -4.74023    -14.80559        -0.012812      0.000746      0.025768
     -2.96739     -4.74023     -8.57299         0.000120      0.005639     -0.005582
     -2.96739      3.01424     -8.57299         0.003410      0.003994      0.001560
     -0.76820      3.01424    -14.80559        -0.003489      0.005055      0.000304
     -4.94067      6.89147     -7.02081        -0.002483     -0.000831     -0.004462
     -2.74148      6.89147    -13.25341         0.009337      0.007068     -0.001489
     -2.74148     -0.86299    -13.25341         0.003216      0.002727     -0.003338
     -4.94067     -0.86299     -7.02081        -0.002097      0.007469      0.003690
      0.33140     -6.89147    -17.92189        -0.003284     -0.005048      0.002883
     -1.86779     -6.89147    -11.68929         0.007733     -0.004488     -0.009472
     -1.86779      0.86299    -11.68929         0.000169     -0.003933      0.001036
      0.33140      0.86299    -17.92189        -0.009147     -0.004876     -0.001320
     -3.84107      4.74023    -10.13711         0.005025     -0.001987     -0.002667
     -1.64188      4.74023    -16.36971         0.001078     -0.004090      0.002750
     -1.64188     -3.01424    -16.36971        -0.001818     -0.003850      0.001614
     -3.84107     -3.01424    -10.13711         0.003445     -0.005522     -0.000773
     -0.69122     -1.09191    -14.86089        -0.009126     -0.001744     -0.000957
     -2.89041     -1.09191     -8.62829        -0.002885     -0.004296     -0.000292
     -2.89041      6.66256     -8.62829        -0.003403     -0.004635     -0.005365
     -0.69122      6.66256    -14.86089         0.000953      0.013365      0.013036
     -6.05682      0.84971     -8.57605        -0.008176     -0.005059      0.025967
     -3.85763      0.84971    -14.80865         0.003682     -0.002692     -0.003858
      0.64620      0.84971     -8.56990         0.003696     -0.002523      0.002457
     -1.55299      0.84971     -2.33730        -0.000330     -0.001712     -0.001118
     -4.95722      3.02752    -11.69235         0.007376      0.005406     -0.002566
     -2.75803      3.02752    -17.92495        -0.004088     -0.006764     -0.005691
     -2.75803     -4.72694    -17.92495        -0.001128      0.005333      0.001693
     -4.95722     -4.72694    -11.69235         0.002437      0.001612     -0.000294
      0.34795     -3.02752    -13.25035        -0.005865     -0.011091      0.002318
     -1.85124     -3.02752     -7.01775         0.001607      0.002659     -0.004203
     -1.85124      4.72694     -7.01775         0.000626     -0.005577     -0.002319
      0.34795      4.72694    -13.25035        -0.004032      0.004080      0.001254
     -3.91805      1.09191    -10.08181         0.007683      0.002763      0.002746
     -1.71886      1.09191    -16.31441         0.002684      0.003363     -0.004405
     -1.71886     -6.66256    -16.31441        -0.004491      0.001950      0.021166
     -3.91805     -6.66256    -10.08181         0.006300      0.004527     -0.001733
     -5.29541      3.05735     -9.32570        -0.029370      0.001984     -0.019706
     -3.09622      3.05735    -15.55830        -0.002661      0.009984      0.004730
     -3.09622     -4.69712    -15.55830        -0.017327      0.009928     -0.013733
     -5.29541     -4.69712     -9.32570        -0.002967      0.006993      0.003061
     -0.41346     -0.81989    -12.50070         0.006235      0.012548      0.001714
     -2.61265     -0.81989     -6.26810         0.006330      0.002458      0.004188
     -7.11648     -0.81989    -12.50685        -0.016455      0.032659      0.027326
     -4.91729     -0.81989    -18.73945        -0.009403     -0.034533      0.038702
      0.68613     -3.05735    -15.61700         0.028440     -0.021697     -0.018880
     -1.51306     -3.05735     -9.38440        -0.000825     -0.004526      0.007881
     -1.51306      4.69712     -9.38440        -0.001709     -0.009572      0.007449
      0.68613      4.69712    -15.61700         0.015704     -0.004597     -0.009986
     -4.19581      0.81989    -12.44200        -0.015744     -0.007437      0.001045
     -1.99662      0.81989    -18.67460         0.041259     -0.012626      0.014714
      2.50721      0.81989    -12.43585         0.028862     -0.005962      0.006263
      0.30802      0.81989     -6.20325        -0.016642     -0.009875      0.000911
     -4.03359      1.12385    -21.71974         0.092252      0.031197     -0.320162
     -6.22612      1.12385    -15.50600        -0.002475      0.004746      0.025111
     -1.72230      1.12385     -9.26725        -0.000433      0.008670      0.002949
      0.47689      1.12385    -15.49985         0.009986      0.006872      0.008396
     -1.78738      5.00109    -18.79175         0.004300      0.018593     -0.012381
     -3.98657      5.00109    -12.55915        -0.013585      0.002335      0.001782
     -3.98657     -2.75338    -12.55915        -0.012775      0.017117      0.002081
     -1.78738     -2.75338    -18.79175         0.007823     -0.006593     -0.011119
     -0.58234     -1.12385     -3.20410        -0.007104     -0.012498      0.004764
      1.61685     -1.12385     -9.43670        -0.015998     -0.010921     -0.019133
     -2.88697     -1.12385    -15.67545        -0.004088     -0.010665      0.008790
     -5.08617     -1.12385     -9.44285        -0.017676     -0.000915     -0.017140
     -2.82189     -5.00109     -6.15095        -0.013233     -0.035157      0.048660
     -0.62270     -5.00109    -12.38355        -0.014480      0.030200      0.049095
     -0.62270      2.75338    -12.38355         0.005494     -0.015078      0.003178
     -2.82189      2.75338     -6.15095         0.005266     -0.003315      0.003190
 -----------------------------------------------------------------------------------
    total drift:                                0.000103     -0.000002      0.000051
```

## Frequencies at the wave vectors that the supercell holds, in THz

(0.500, 0.500, 0.000): 1.91 1.91 2.11 2.11 2.65 2.65 2.75 2.75 3.04 3.04 3.25 3.25 3.56 3.56 3.85 3.85 4.01 4.01 4.46 4.46 4.58 4.58 5.25 5.25 5.71 5.71 5.82 5.82 6.18 6.18 6.43 6.43 6.60 6.60 7.53 7.53 7.59 7.59 8.18 8.18 8.63 8.63 8.87 8.87 9.42 9.42 9.66 9.66 9.93 9.93 10.23 10.23 10.36 10.36 10.63 10.63 10.99 10.99 11.63 11.63 14.51 14.51 14.99 14.99 17.30 17.30 18.20 18.20 18.74 18.74 19.83 19.83

(0.000, 0.500, 0.500): 2.12 2.12 2.16 2.16 2.61 2.61 2.91 2.91 3.07 3.07 3.46 3.46 3.79 3.79 4.02 4.02 4.26 4.26 4.57 4.57 4.90 4.90 5.24 5.24 5.72 5.72 5.87 5.87 5.92 5.92 6.41 6.41 6.96 6.96 7.41 7.41 7.73 7.73 7.89 7.89 8.11 8.11 8.67 8.67 9.03 9.03 9.75 9.75 10.02 10.02 10.14 10.14 10.44 10.44 10.73 10.73 10.93 10.93 11.88 11.88 14.66 14.66 15.20 15.20 17.10 17.10 17.84 17.84 18.61 18.61 20.09 20.09

(0.500, 0.000, 0.500): 2.15 2.15 2.44 2.44 2.46 2.46 2.79 2.79 3.34 3.34 3.46 3.46 3.56 3.56 4.03 4.03 4.30 4.30 4.57 4.57 4.90 4.90 5.13 5.13 5.71 5.71 5.88 5.88 6.07 6.07 6.38 6.38 6.83 6.83 7.21 7.21 7.50 7.50 7.77 7.77 8.47 8.47 8.69 8.69 9.03 9.03 9.77 9.77 9.91 9.91 10.07 10.07 10.31 10.31 10.85 10.85 10.90 10.90 12.00 12.00 14.67 14.67 15.03 15.03 17.07 17.07 17.55 17.55 19.33 19.33 19.92 19.92

Further known sources of error: the phonons' missing dipole–dipole term.
